# A search under pressure: Al5N3P2O12

DFT here is VASP in r²SCAN+rVV10.

P1 at 12 GPa, as DFT relaxed it:
P1; a 4.691, b 6.586, c 6.968, α 89.6, β 70.4, γ 89.0
Al 0.263 0.233 0.265
Al 0.848 0.558 0.251
Al 0.399 0.918 0.693
Al 0.991 0.248 0.696
Al 0.625 0.245 0.483
P 0.430 0.501 0.877
P 0.830 0.988 0.082
N 0.741 0.746 0.478
N 0.939 0.748 0.548
N 0.115 0.741 0.626
O 0.921 0.083 0.255
O 0.189 0.431 0.081
O 0.963 0.383 0.454
O 0.299 0.096 0.502
O 0.071 0.060 0.880
O 0.842 0.759 0.087
O 0.338 0.404 0.706
O 0.427 0.729 0.872
O 0.737 0.423 0.871
O 0.692 0.089 0.675
O 0.520 0.061 0.093
O 0.546 0.401 0.295
Al has 4 or 6 O at 1.71–2.02 Å; N has 6 or 7 P/O at 2.49–3.78 Å (unbonded contacts, and nearby Al is not counted); N–N contacts of 1.13–1.19 Å; P–O contacts of 1.50–1.56 Å.

VASP's OSZICAR for P1 at 12 GPa, and the stress from its OUTCAR, to which the script adds a correction for the finite basis (the Pulay stress):
       N       E                     dE             d eps       ncg     rms          rms(c)
DAV:   1    -0.201459661202E+03   -0.20146E+03   -0.43289E+00 10088   0.170E+01    0.360E+00
DAV:   2    -0.201451375296E+03    0.82859E-02   -0.17790E-01 11112   0.321E+00    0.314E+00
DAV:   3    -0.201449157294E+03    0.22180E-02   -0.59179E-02 11440   0.135E+00    0.843E-01
DAV:   4    -0.201447246453E+03    0.19108E-02   -0.74017E-03 11088   0.900E-01    0.245E-01
DAV:   5    -0.201447259372E+03   -0.12919E-04   -0.11932E-03 11208   0.230E-01    0.116E-01
DAV:   6    -0.201447227187E+03    0.32185E-04   -0.13491E-04 11288   0.101E-01    0.453E-02
DAV:   7    -0.201447233742E+03   -0.65544E-05   -0.46358E-05 10624   0.519E-02
   1 F= -.20144723E+03 E0= -.20144723E+03  d E =-.216822E-25
  in kB     117.38389   117.23664   117.17271    -0.03398    -0.02464     0.05144
  external pressure =      117.26 kB  Pullay stress =        0.00 kB

P2 at 12 GPa, as DFT relaxed it:
P1; a 4.740, b 9.261, c 10.527, α 67.6, β 80.4, γ 83.2
Al 0.123 0.785 0.688
Al 0.696 0.300 0.625
Al 0.783 0.772 0.328
Al 0.331 0.845 0.193
Al 0.763 0.582 0.146
Al 0.203 0.470 0.384
Al 0.817 0.116 0.118
Al 0.868 0.295 0.314
Al 0.391 0.372 0.154
Al 0.174 0.009 0.367
P 0.277 0.716 0.968
P 0.548 0.587 0.534
P 0.357 0.216 0.952
P 0.619 0.002 0.551
N 0.731 0.940 0.897
N 0.826 0.885 0.824
N 0.846 0.465 0.856
N 0.915 0.584 0.804
N 0.180 0.088 0.766
N 0.037 0.187 0.714
O 0.252 0.839 0.031
O 0.677 0.748 0.184
O 0.134 0.676 0.331
O 0.356 0.779 0.809
O 0.996 0.646 0.989
O 0.498 0.585 0.037
O 0.945 0.324 0.468
O 0.781 0.489 0.622
O 0.315 0.663 0.611
O 0.997 0.955 0.240
O 0.467 0.899 0.325
O 0.303 0.969 0.547
O 0.333 0.358 0.992
O 0.755 0.284 0.154
O 0.225 0.202 0.280
O 0.514 0.246 0.809
O 0.061 0.158 0.968
O 0.508 0.077 0.066
O 0.773 0.087 0.405
O 0.808 0.849 0.594
O 0.616 0.107 0.629
O 0.064 0.472 0.220
O 0.540 0.432 0.289
O 0.395 0.437 0.534
Al has 4 to 6 P/O at 1.69–2.51 Å; N has 6 to 12 P/O at 2.30–3.79 Å (unbonded contacts, and nearby Al is not counted); N–N contacts of 1.09 Å; P–O contacts of 1.49–1.64 Å.

VASP's OSZICAR for P2 at 12 GPa, and the stress from its OUTCAR, to which the script adds a correction for the finite basis (the Pulay stress):
       N       E                     dE             d eps       ncg     rms          rms(c)
DAV:   1    -0.401751102556E+03   -0.40175E+03   -0.85579E+00 10400   0.172E+01    0.468E+00
DAV:   2    -0.401744418322E+03    0.66842E-02   -0.65462E-01 11584   0.452E+00    0.462E+00
DAV:   3    -0.401732200094E+03    0.12218E-01   -0.61739E-02 12048   0.148E+00    0.341E+00
DAV:   4    -0.401722421915E+03    0.97782E-02   -0.17319E-02 11960   0.147E+00    0.461E-01
DAV:   5    -0.401723823863E+03   -0.14019E-02   -0.16562E-02 10912   0.609E-01    0.167E-01
DAV:   6    -0.401723684587E+03    0.13928E-03   -0.55600E-04 12144   0.110E-01    0.121E-01
DAV:   7    -0.401723407559E+03    0.27703E-03   -0.73586E-04 11704   0.137E-01    0.484E-02
DAV:   8    -0.401723395325E+03    0.12235E-04   -0.13283E-04 11376   0.689E-02    0.294E-02
DAV:   9    -0.401723393078E+03    0.22463E-05   -0.27610E-05  7424   0.376E-02
   1 F= -.40172339E+03 E0= -.40172339E+03  d E =-.953579E-24
  in kB     117.67888   117.73171   117.59242     0.02406    -0.06825     0.08981
  external pressure =      117.67 kB  Pullay stress =        0.00 kB

P3 at 12 GPa, as DFT relaxed it:
P1; a 4.596, b 4.599, c 9.810, α 95.9, β 101.9, γ 100.6
Al 0.134 0.178 0.530
Al 0.683 0.596 0.455
Al 0.823 0.100 0.252
Al 0.310 0.734 0.679
Al 0.140 0.182 0.036
P 0.237 0.794 0.225
P 0.763 0.339 0.762
N 0.271 0.893 0.884
N 0.423 0.512 0.001
N 0.346 0.700 0.944
O 0.049 0.380 0.699
O 0.508 0.102 0.659
O 0.838 0.230 0.902
O 0.656 0.628 0.777
O 0.068 0.443 0.189
O 0.440 0.065 0.158
O 0.158 0.962 0.355
O 0.567 0.727 0.294
O 0.808 0.274 0.418
O 0.942 0.883 0.112
O 0.974 0.839 0.579
O 0.366 0.525 0.523
Al has 4 to 6 O at 1.71–2.03 Å; N has 3 to 11 P/O at 2.41–3.50 Å (unbonded contacts, and nearby Al is not counted); N–N contacts of 1.15–1.18 Å; P–O contacts of 1.50–1.71 Å.

VASP's OSZICAR for P3 at 12 GPa, and the stress from its OUTCAR, to which the script adds a correction for the finite basis (the Pulay stress):
       N       E                     dE             d eps       ncg     rms          rms(c)
DAV:   1    -0.200406171420E+03   -0.20041E+03   -0.42967E+00  9128   0.172E+01    0.351E+00
DAV:   2    -0.200396831248E+03    0.93402E-02   -0.22576E-01 10104   0.385E+00    0.316E+00
DAV:   3    -0.200391820720E+03    0.50105E-02   -0.52154E-02 10352   0.177E+00    0.120E+00
DAV:   4    -0.200390518936E+03    0.13018E-02   -0.91931E-03 10352   0.938E-01    0.198E-01
DAV:   5    -0.200390347358E+03    0.17158E-03   -0.16741E-03 10032   0.359E-01    0.122E-01
DAV:   6    -0.200390282226E+03    0.65132E-04   -0.20750E-04  9944   0.124E-01    0.496E-02
DAV:   7    -0.200390293854E+03   -0.11628E-04   -0.63210E-05 10328   0.621E-02    0.329E-02
DAV:   8    -0.200390286202E+03    0.76518E-05   -0.10887E-05  6176   0.373E-02    0.153E-02
DAV:   9    -0.200390288927E+03   -0.27246E-05   -0.64742E-06  4856   0.171E-02
   1 F= -.20039029E+03 E0= -.20039029E+03  d E =-.230002E-17
  in kB     116.85977   117.30594   117.01166    -0.02521    -0.16751     0.02050
  external pressure =      117.06 kB  Pullay stress =        0.00 kB

N at 12 GPa, as DFT relaxed it:
R-3c; a 7.696, b 7.696, c 10.758, α 90.0, β 90.0, γ 120.0
N 36f 0.127 0.729 0.950
N 12c 0.333 0.667 0.116
N has 1 neighbours at 1.09 Å.

VASP's OSZICAR for N at 12 GPa, and the stress from its OUTCAR, to which the script adds a correction for the finite basis (the Pulay stress):
       N       E                     dE             d eps       ncg     rms          rms(c)
DAV:   1    -0.141711334818E+03   -0.14171E+03   -0.28143E+00  4872   0.215E+01    0.126E+00
DAV:   2    -0.141706115211E+03    0.52196E-02   -0.93087E-02  5144   0.194E+00    0.683E-01
DAV:   3    -0.141705142824E+03    0.97239E-03   -0.11738E-02  6144   0.829E-01    0.148E-01
DAV:   4    -0.141705237868E+03   -0.95044E-04   -0.21840E-04  5872   0.121E-01    0.471E-02
DAV:   5    -0.141705247324E+03   -0.94555E-05   -0.56964E-05  5448   0.436E-02    0.617E-03
DAV:   6    -0.141705247044E+03    0.28009E-06   -0.15089E-06  2560   0.128E-02
   1 F= -.14170525E+03 E0= -.14170525E+03  d E =-.226130E-14
  in kB     114.76525   114.76525   116.22985     0.00000    -0.00000     0.00000
  external pressure =      115.25 kB  Pullay stress =        0.00 kB

AlPO4 at 12 GPa, as DFT relaxed it:
Cmcm; a 5.043, b 7.322, c 5.738, α 90.0, β 90.0, γ 90.0
Al 4b 0.500 0.000 0.500
P 4c 0.500 0.355 0.250
O 8g 0.750 0.979 0.250
O 8f 0.500 0.245 0.030
Al has 6 O at 1.80–1.91 Å; P–O contacts of 1.50–1.56 Å.

VASP's OSZICAR for AlPO4 at 12 GPa, and the stress from its OUTCAR, to which the script adds a correction for the finite basis (the Pulay stress):
       N       E                     dE             d eps       ncg     rms          rms(c)
DAV:   1    -0.111294350291E+03   -0.11129E+03   -0.24791E+00  5616   0.174E+01    0.232E+00
DAV:   2    -0.111290033155E+03    0.43171E-02   -0.93107E-02  6104   0.259E+00    0.186E+00
DAV:   3    -0.111289608795E+03    0.42436E-03   -0.35994E-02  6552   0.116E+00    0.311E-01
DAV:   4    -0.111288159163E+03    0.14496E-02   -0.51181E-03  6272   0.752E-01    0.232E-01
DAV:   5    -0.111288263108E+03   -0.10394E-03   -0.62710E-04  6360   0.179E-01    0.608E-02
DAV:   6    -0.111288242926E+03    0.20181E-04   -0.11120E-04  6488   0.124E-01    0.418E-02
DAV:   7    -0.111288248641E+03   -0.57151E-05   -0.88022E-06  4224   0.308E-02    0.581E-03
DAV:   8    -0.111288248004E+03    0.63746E-06   -0.12444E-06  3432   0.118E-02
   1 F= -.11128825E+03 E0= -.11128825E+03  d E =-.487477E-30
  in kB     118.70450   116.53442   115.82446    -0.00000    -0.00000     0.00000
  external pressure =      117.02 kB  Pullay stress =        0.00 kB

Al2O3 at 12 GPa, as DFT relaxed it:
R-3c; a 4.685, b 4.685, c 12.771, α 90.0, β 90.0, γ 120.0
Al 12c 0.333 0.667 0.315
O 18e 0.027 0.667 0.417
Al has 6 O at 1.83–1.94 Å.

VASP's OSZICAR for Al2O3 at 12 GPa, and the stress from its OUTCAR, to which the script adds a correction for the finite basis (the Pulay stress):
       N       E                     dE             d eps       ncg     rms          rms(c)
DAV:   1    -0.949986642152E+02   -0.94999E+02   -0.14606E+00 13608   0.105E+01    0.212E+00
DAV:   2    -0.949812023825E+02    0.17462E-01   -0.92718E-02 17360   0.313E+00    0.216E+00
DAV:   3    -0.949794173760E+02    0.17850E-02   -0.15964E-02 17352   0.913E-01    0.118E+00
DAV:   4    -0.949801326293E+02   -0.71525E-03   -0.29455E-03 16744   0.716E-01    0.478E-01
DAV:   5    -0.949798952945E+02    0.23733E-03   -0.95239E-04 16984   0.238E-01    0.489E-02
DAV:   6    -0.949798949433E+02    0.35120E-06   -0.97644E-05 17288   0.867E-02    0.402E-02
DAV:   7    -0.949798979197E+02   -0.29764E-05   -0.20673E-06 10144   0.212E-02
   1 F= -.94979898E+02 E0= -.94979898E+02  d E =-.224082E-28
  in kB     117.94626   117.94626   117.68478     0.00000    -0.00000     0.00000
  external pressure =      117.86 kB  Pullay stress =        0.00 kB

P3N5 at 12 GPa, as DFT relaxed it:
Imm2; a 2.587, b 12.508, c 4.226, α 90.0, β 90.0, γ 90.0
P 4d 0.500 0.321 0.941
P 2b 0.000 0.500 0.329
N 4d 0.500 0.218 0.200
N 4d 0.000 0.396 0.092
N 2a 0.500 0.500 0.540
N has 2 or 3 P at 1.57–1.72 Å.

VASP's OSZICAR for P3N5 at 12 GPa, and the stress from its OUTCAR, to which the script adds a correction for the finite basis (the Pulay stress):
       N       E                     dE             d eps       ncg     rms          rms(c)
DAV:   1    -0.745361325871E+02   -0.74536E+02   -0.17957E+00 11228   0.150E+01    0.202E+00
DAV:   2    -0.745336610524E+02    0.24715E-02   -0.45325E-02 10208   0.177E+00    0.136E+00
DAV:   3    -0.745340492025E+02   -0.38815E-03   -0.21433E-02 10160   0.969E-01    0.177E-01
DAV:   4    -0.745333192923E+02    0.72991E-03   -0.29218E-03 11604   0.506E-01    0.146E-01
DAV:   5    -0.745333401924E+02   -0.20900E-04   -0.19577E-04  9856   0.952E-02    0.388E-02
DAV:   6    -0.745333393499E+02    0.84256E-06   -0.32705E-05 11712   0.611E-02    0.283E-02
DAV:   7    -0.745333392023E+02    0.14753E-06   -0.26567E-06  6456   0.174E-02
   1 F= -.74533339E+02 E0= -.74533339E+02  d E =-.484982E-18
  in kB     116.46949   116.64184   116.54161     0.00000     0.00000     0.00000
  external pressure =      116.55 kB  Pullay stress =        0.00 kB
